# Searches of neighbouring compositions: CsAl3HgH12

DFT here is VASP in r²SCAN+rVV10. “The potential” is a learned interatomic potential.

CsAl3H10, as DFT relaxed it:
C2/m; a 7.835, b 5.784, c 8.038, α 90.0, β 116.4, γ 90.0
Cs 2c 0.000 0.000 0.500
Al 4i 0.459 0.000 0.145
Al 2a 0.000 0.000 0.000
H 8j 0.460 0.700 0.134
H 4i 0.259 0.500 0.846
H 4i 0.919 0.500 0.628
H 4i 0.842 0.500 0.902
Cs has 12 H at 2.97–3.23 Å; Al has 6 H at 1.64–1.76 Å.

The relaxation of CsAl3H10 on the coarser k-mesh, printed by the script:
step  energy/eV  volume/Å³  force/(eV/Å)  pressure/GPa  cycles
   1  -82.98574    161.086        0.0803         0.625      15
   2  -82.98699    164.327        0.0823         0.155       9
   3  -82.99152    163.174        0.0032        -0.134       9

VASP's OSZICAR for CsAl3H10, on the final 5×5×3 k-mesh:
       N       E                     dE             d eps       ncg     rms          rms(c)
DAV:   1    -0.829940306253E+02   -0.82994E+02   -0.12956E+00  2880   0.495E+00    0.300E+00
DAV:   2    -0.829934195542E+02    0.61107E-03   -0.62913E-02  3464   0.120E+00    0.219E+00
DAV:   3    -0.829928705456E+02    0.54901E-03   -0.27275E-02  3028   0.728E-01    0.578E-01
DAV:   4    -0.829917625789E+02    0.11080E-02   -0.57779E-03  3024   0.308E-01    0.304E-01
DAV:   5    -0.829918210081E+02   -0.58429E-04   -0.32139E-04  3956   0.768E-02    0.335E-01
DAV:   6    -0.829918570060E+02   -0.35998E-04   -0.87140E-06  3276   0.122E-02    0.263E-01
DAV:   7    -0.829921034783E+02   -0.24647E-03   -0.23144E-05  3060   0.275E-02    0.350E-01
DAV:   8    -0.829920396738E+02    0.63804E-04   -0.80259E-06  3292   0.130E-02    0.186E-01
DAV:   9    -0.829920282039E+02    0.11470E-04   -0.25098E-06  1756   0.671E-03    0.157E-01
DAV:  10    -0.829920158430E+02    0.12361E-04   -0.41846E-07  1720   0.426E-03    0.123E-01
DAV:  11    -0.829919718788E+02    0.43964E-04   -0.25394E-06  2756   0.923E-03    0.529E-03
DAV:  12    -0.829919692102E+02    0.26686E-05   -0.13898E-06  1688   0.529E-03
   1 F= -.82991969E+02 E0= -.82991969E+02  d E =-.788658E-11

CsAl3H12, as DFT relaxed it:
P1; a 4.845, b 4.947, c 7.817, α 88.5, β 80.4, γ 73.0
Cs 0.419 0.931 0.292
Al 0.104 0.756 0.893
Al 0.533 0.149 0.760
Al 0.961 0.538 0.624
H 0.331 0.972 0.899
H 0.394 0.446 0.889
H 0.044 0.539 0.412
H 0.025 0.758 0.104
H 0.805 0.053 0.881
H 0.885 0.548 0.850
H 0.180 0.750 0.666
H 0.833 0.345 0.218
H 0.261 0.242 0.637
H 0.673 0.851 0.628
H 0.814 0.298 0.131
H 0.736 0.322 0.616
Cs has 15 H at 2.91–3.38 Å; Al has 6 H at 1.63–1.76 Å; H–H contacts of 0.75 Å.

The relaxation of CsAl3H12 on the coarser k-mesh, printed by the script:
step  energy/eV  volume/Å³  force/(eV/Å)  pressure/GPa  cycles
   1  -89.66955    174.631        0.0896         0.532      17
   2  -89.67013    178.145        0.0949         0.069       9
   3  -89.67603    176.639        0.0076        -0.154       8

VASP's OSZICAR for CsAl3H12, on the final 5×5×3 k-mesh:
       N       E                     dE             d eps       ncg     rms          rms(c)
DAV:   1    -0.896800565749E+02   -0.89680E+02   -0.13472E+00  2880   0.537E+00    0.299E+00
DAV:   2    -0.896793133904E+02    0.74318E-03   -0.71916E-02  3464   0.131E+00    0.219E+00
DAV:   3    -0.896782228934E+02    0.10905E-02   -0.26185E-02  3124   0.803E-01    0.547E-01
DAV:   4    -0.896773870054E+02    0.83589E-03   -0.67614E-03  3048   0.362E-01    0.304E-01
DAV:   5    -0.896774503332E+02   -0.63328E-04   -0.39452E-04  4108   0.891E-02    0.354E-01
DAV:   6    -0.896774624049E+02   -0.12072E-04   -0.61147E-06  2764   0.105E-02    0.330E-01
DAV:   7    -0.896779220304E+02   -0.45963E-03   -0.68433E-05  3112   0.521E-02    0.664E-01
DAV:   8    -0.896777998405E+02    0.12219E-03   -0.38784E-05  3204   0.434E-02    0.514E-01
DAV:   9    -0.896777257415E+02    0.74099E-04   -0.28210E-05  3408   0.232E-02    0.339E-01
DAV:  10    -0.896777156927E+02    0.10049E-04   -0.44733E-06  1844   0.993E-03    0.318E-01
DAV:  11    -0.896776127630E+02    0.10293E-03   -0.83910E-06  3308   0.191E-02    0.662E-02
DAV:  12    -0.896775907791E+02    0.21984E-04   -0.75323E-06  2264   0.120E-02    0.102E-02
DAV:  13    -0.896775992390E+02   -0.84599E-05   -0.64157E-07  1660   0.460E-03    0.318E-02
DAV:  14    -0.896775956217E+02    0.36172E-05   -0.87894E-08  1576   0.225E-03
   1 F= -.89677596E+02 E0= -.89677596E+02  d E =-.932727E-25

Cs2Al3H11, as DFT relaxed it:
P-1; a 5.600, b 8.118, c 11.624, α 74.8, β 78.0, γ 88.7
Cs 2i 0.815 0.925 0.821
Cs 2i 0.372 0.484 0.727
Al 2i 0.555 0.889 0.430
Al 2i 0.965 0.739 0.484
Al 2i 0.769 0.314 0.970
H 2i 0.502 0.896 0.588
H 2i 0.294 0.728 0.882
H 2i 0.352 0.318 0.514
H 2i 0.618 0.890 0.286
H 2i 0.061 0.637 0.382
H 2i 0.870 0.936 0.429
H 2i 0.792 0.518 0.905
H 2i 0.023 0.222 0.929
H 2i 0.554 0.225 0.929
H 2i 0.255 0.834 0.460
H 2i 0.075 0.316 0.370
Cs has 13 H at 2.97–3.57 Å; Al has 4 to 6 H at 1.61–1.84 Å.

The relaxation of Cs2Al3H11 on the coarser k-mesh, printed by the script:
step   energy/eV  volume/Å³  force/(eV/Å)  pressure/GPa  cycles
   1  -227.69117    496.468        0.1008         0.285      19
   2  -227.67808      486.6        0.0998         0.585       9
   3  -227.70225     498.55        0.0121        -0.086       9

VASP's OSZICAR for Cs2Al3H11, on the final 4×3×2 k-mesh:
       N       E                     dE             d eps       ncg     rms          rms(c)
DAV:   1    -0.227689760196E+03   -0.22769E+03   -0.29530E+00  2168   0.584E+00    0.456E+00
DAV:   2    -0.227694884056E+03   -0.51239E-02   -0.12160E-01  2960   0.137E+00    0.346E+00
DAV:   3    -0.227696819356E+03   -0.19353E-02   -0.58654E-02  2452   0.710E-01    0.880E-01
DAV:   4    -0.227694873490E+03    0.19459E-02   -0.94780E-03  2432   0.271E-01    0.622E-01
DAV:   5    -0.227694866998E+03    0.64918E-05   -0.68703E-04  2872   0.802E-02    0.359E-01
DAV:   6    -0.227694853377E+03    0.13622E-04   -0.47443E-05  2584   0.227E-02    0.225E-01
DAV:   7    -0.227694823459E+03    0.29918E-04   -0.99308E-06  2240   0.154E-02    0.208E-02
DAV:   8    -0.227694825211E+03   -0.17525E-05   -0.11581E-05  1704   0.968E-03
   1 F= -.22769483E+03 E0= -.22769483E+03  d E =-.409688E-22

Cs2HgH4, as DFT relaxed it:
Pnma; a 8.757, b 6.455, c 11.219, α 90.0, β 90.0, γ 90.0
Cs 4c 0.337 0.750 0.907
Cs 4c 0.022 0.750 0.187
Hg 4c 0.258 0.750 0.582
H 8d 0.179 0.977 0.654
H 4c 0.461 0.750 0.597
H 4c 0.692 0.750 0.070
Cs has 9 or 11 H at 3.07–3.64 Å; Hg has 4 H at 1.79–1.81 Å.

The relaxation of Cs2HgH4 on the coarser k-mesh, printed by the script:
step   energy/eV  volume/Å³  force/(eV/Å)  pressure/GPa  cycles
   1  -465.75674    646.676        0.1425         -0.58       9
   2  -465.76865    633.826        0.1426        -0.286      12
   3   -465.8038    634.174        0.0147        -0.045      11

VASP's OSZICAR for Cs2HgH4, on the final 4×3×2 k-mesh:
       N       E                     dE             d eps       ncg     rms          rms(c)
DAV:   1    -0.465860954557E+03   -0.46586E+03   -0.41419E+00  3232   0.101E+01    0.921E+00
DAV:   2    -0.465816228511E+03    0.44726E-01   -0.28836E-01  4456   0.323E+00    0.481E+00
DAV:   3    -0.465801217576E+03    0.15011E-01   -0.10618E-01  4064   0.122E+00    0.116E+00
DAV:   4    -0.465801030340E+03    0.18724E-03   -0.18873E-02  4200   0.882E-01    0.648E-01
DAV:   5    -0.465801528121E+03   -0.49778E-03   -0.24281E-03  4000   0.178E-01    0.463E-01
DAV:   6    -0.465801386177E+03    0.14194E-03   -0.56217E-04  4544   0.156E-01    0.168E-01
DAV:   7    -0.465801414610E+03   -0.28433E-04   -0.19641E-04  3424   0.519E-02    0.204E-01
DAV:   8    -0.465801415355E+03   -0.74544E-06   -0.22939E-05  2864   0.323E-02
   1 F= -.46580142E+03 E0= -.46580142E+03  d E =-.645350E-19

H, as DFT relaxed it:
I4/mmm; a 3.337, b 3.337, c 4.481, α 90.0, β 90.0, γ 90.0
H 4e 0.000 0.000 0.917
H–H contacts of 0.74 Å.

The relaxation of H on the coarser k-mesh, printed by the script:
step  energy/eV  volume/Å³  force/(eV/Å)  pressure/GPa  cycles
   1   -6.82535      23.56        0.0418        -0.071       6
   2   -6.82517     23.091        0.0496        -0.036       6
   3   -6.82555     24.623        0.0082        -0.163       8
   4   -6.82559     25.058        0.0033        -0.183      10
   5   -6.82563     25.383        0.0002        -0.197       8
   6   -6.82574     25.602        0.0082        -0.185       7
   7   -6.82579     25.501             0          -0.2       7
   8   -6.82585     25.142        0.0129        -0.216       7
   9   -6.82586     24.956        0.0004         -0.19       6

VASP's OSZICAR for H, on the final 12×12×14 k-mesh:
       N       E                     dE             d eps       ncg     rms          rms(c)
DAV:   1    -0.682567062183E+01   -0.68257E+01   -0.37428E-02 14716   0.824E-01    0.790E-02
DAV:   2    -0.682577607985E+01   -0.10546E-03   -0.33707E-04 18918   0.681E-02    0.543E-02
DAV:   3    -0.682588350008E+01   -0.10742E-03   -0.19390E-04 15118   0.629E-02    0.107E-02
DAV:   4    -0.682587500571E+01    0.84944E-05   -0.16418E-05 15070   0.179E-02    0.649E-03
DAV:   5    -0.682587942210E+01   -0.44164E-05   -0.47685E-06 16522   0.105E-02    0.102E-03
DAV:   6    -0.682587900445E+01    0.41765E-06   -0.10377E-07 16858   0.145E-03
   1 F= -.68258790E+01 E0= -.68258790E+01  d E =-.757500E-16

Cs5Hg19, as DFT relaxed it:
I4/m; a 11.882, b 11.882, c 10.751, α 90.0, β 90.0, γ 90.0
Cs 8h 0.175 0.381 0.500
Cs 2b 0.000 0.000 0.500
Hg 16i 0.297 0.114 0.640
Hg 4d 0.000 0.500 0.250
Hg 16i 0.420 0.327 0.718
Hg 2a 0.000 0.000 0.000
Cs has 19 or 20 neighbours at 3.68–5.03 Å; Hg has 7 to 12 neighbours at 3.01–4.18 Å.

The relaxation of Cs5Hg19 on the coarser k-mesh, printed by the script:
step    energy/eV  volume/Å³  force/(eV/Å)  pressure/GPa  cycles
   1  -1062.03172    817.096        0.0928        -1.214       8
   2  -1062.14559    800.859        0.0947        -0.929      11
   3  -1062.27357    774.986        0.0506        -0.379      13
   4  -1062.29864    756.372         0.014         0.136      13
   5  -1062.29977    758.934        0.0068         0.026      14

VASP's OSZICAR for Cs5Hg19, on the final 4×4×4 k-mesh:
       N       E                     dE             d eps       ncg     rms          rms(c)
DAV:   1    -0.106246506893E+04   -0.10625E+04   -0.73408E+00  8880   0.146E+01    0.604E+00
DAV:   2    -0.106229341330E+04    0.17166E+00   -0.99387E-01 10760   0.495E+00    0.340E+00
DAV:   3    -0.106228040364E+04    0.13010E-01   -0.15048E-01 10152   0.130E+00    0.951E-01
DAV:   4    -0.106227946245E+04    0.94119E-03   -0.17885E-02  9480   0.755E-01    0.478E-01
DAV:   5    -0.106227922957E+04    0.23289E-03   -0.14299E-03 10904   0.141E-01    0.169E-01
DAV:   6    -0.106227923418E+04   -0.46144E-05   -0.23061E-04  8888   0.668E-02    0.101E-01
DAV:   7    -0.106227926974E+04   -0.35557E-04   -0.20815E-05  5096   0.276E-02    0.208E-02
DAV:   8    -0.106227926656E+04    0.31746E-05   -0.10636E-05  4088   0.195E-02
   1 F= -.10622793E+04 E0= -.10622578E+04  d E =-.430170E-01

Cs3HgH5, as DFT relaxed it:
I4/mcm; a 8.257, b 8.257, c 12.553, α 90.0, β 90.0, γ 90.0
Cs 8h 0.180 0.320 0.500
Cs 4a 0.500 0.500 0.250
Hg 4b 0.000 0.500 0.250
H 4c 0.500 0.500 0.500
H 16l 0.124 0.624 0.335
Cs has 8 or 10 H at 3.03–3.44 Å; Hg has 4 H at 1.80 Å.

The relaxation of Cs3HgH5 on the coarser k-mesh, printed by the script:
step   energy/eV  volume/Å³  force/(eV/Å)  pressure/GPa  cycles
   1  -293.45445    451.032        0.1503        -0.937       9
   2  -293.48569    442.068        0.1514        -0.705      12
   3  -293.52416    426.137        0.0132         0.023      12
   4  -293.52475    427.883        0.0015        -0.061      12

VASP's OSZICAR for Cs3HgH5, on the final 4×4×4 k-mesh:
       N       E                     dE             d eps       ncg     rms          rms(c)
DAV:   1    -0.293552665032E+03   -0.29355E+03   -0.25240E+00  2232   0.912E+00    0.679E+00
DAV:   2    -0.293532244159E+03    0.20421E-01   -0.13811E-01  3000   0.266E+00    0.385E+00
DAV:   3    -0.293525549330E+03    0.66948E-02   -0.60764E-02  2900   0.110E+00    0.108E+00
DAV:   4    -0.293525247394E+03    0.30194E-03   -0.97176E-03  2912   0.720E-01    0.651E-01
DAV:   5    -0.293525544148E+03   -0.29675E-03   -0.13684E-03  2944   0.161E-01    0.363E-01
DAV:   6    -0.293525475305E+03    0.68843E-04   -0.24022E-04  3136   0.101E-01    0.152E-01
DAV:   7    -0.293525478768E+03   -0.34626E-05   -0.64188E-05  2528   0.295E-02    0.690E-02
DAV:   8    -0.293525484821E+03   -0.60534E-05   -0.41822E-06  1512   0.126E-02    0.300E-02
DAV:   9    -0.293525486170E+03   -0.13486E-05   -0.29605E-06  1344   0.917E-03
   1 F= -.29352549E+03 E0= -.29352549E+03  d E =-.269241E-37

The lowest states of the two searches for CsAl3H10, in the potential:
group  atoms  Å³/atom  meV/atom
C2/m      14    11.51       0.0
C2/m      14    11.53       0.0
P2/c      28    11.43       2.7
C2/c      28    11.98       6.6
P1        28    11.31      26.8
C2/m      14    12.54      27.2
C2/m      14    12.53      27.2
P-1       28    11.83      27.3
P-1       28    11.82      27.3
P-1       14    12.01      27.5
P-1       14    12.01      27.5
P1        28    11.78      30.4

The lowest of them:
C2/m; a 7.793, b 5.754, c 8.011, α 90.0, β 116.2, γ 90.0
Cs 2c 0.000 0.000 0.500
Al 4i 0.459 0.000 0.145
Al 2a 0.000 0.000 0.000
H 8j 0.459 0.700 0.134
H 4i 0.259 0.500 0.847
H 4i 0.919 0.500 0.628
H 4i 0.842 0.500 0.902
Cs has 12 H at 2.96–3.21 Å; Al has 6 H at 1.63–1.75 Å.

The lowest states of the two searches for CsAl3HgH10, in the potential:
group  atoms  Å³/atom  meV/atom
P-1       30    13.08       0.0
P-1       30    13.07       0.5
P1        15    13.06       1.7
P1        15    13.06       1.7
P1        30    13.06       1.7
Cm        15    13.67       3.1
Cm        15    13.67       3.1
Cm        30    13.75       3.3
Cm        15    13.84       3.6
Cm        15    13.84       3.6
P1        30    13.88       5.9
P-1       30    12.92       6.0

The lowest of them:
P-1; a 6.809, b 7.723, c 8.563, α 69.1, β 68.9, γ 82.7
Cs 2i 0.306 0.930 0.834
Al 2i 0.676 0.578 0.626
Al 2i 0.321 0.417 0.873
Al 2i 0.996 0.501 0.750
Hg 2i 0.854 0.067 0.663
H 2i 0.154 0.474 0.052
H 2i 0.108 0.306 0.866
H 2i 0.795 0.383 0.756
H 2i 0.491 0.421 0.660
H 2i 0.586 0.776 0.527
H 2i 0.406 0.220 0.975
H 2i 0.506 0.572 0.841
H 2i 0.199 0.613 0.749
H 2i 0.879 0.689 0.641
H 2i 0.850 0.530 0.445
Cs has 10 H at 2.87–3.44 Å; Al has 6 H at 1.62–1.82 Å; Hg has 4 H at 2.76–3.13 Å.

The lowest states of the two searches for CsAl3H12, in the potential:
group  atoms  Å³/atom  meV/atom
P1        16    10.91       0.0
P1        16    10.91       0.0
P1        16    11.05       3.6
P1        16    11.12       3.7
P1        16    11.12       3.7
P1        16    11.24       6.5
P-1       32    11.65      15.9
P1        16    12.17      21.2
P1        16    12.17      21.2
P1        16    12.13      22.6
P1        16    12.13      22.6
P1        16    12.31      28.0

The lowest of them:
P1; a 4.814, b 4.928, c 7.806, α 88.8, β 80.5, γ 73.1
Cs 0.417 0.928 0.295
Al 0.105 0.757 0.893
Al 0.534 0.150 0.760
Al 0.962 0.538 0.624
H 0.334 0.971 0.898
H 0.395 0.448 0.888
H 0.046 0.537 0.412
H 0.024 0.762 0.103
H 0.810 0.056 0.878
H 0.885 0.549 0.849
H 0.183 0.748 0.666
H 0.830 0.344 0.219
H 0.259 0.240 0.638
H 0.674 0.851 0.628
H 0.809 0.299 0.132
H 0.735 0.323 0.616
Cs has 15 H at 2.90–3.40 Å; Al has 6 H at 1.62–1.76 Å; H–H contacts of 0.75 Å.

The lowest states of the two searches for Cs2Al6HgH20, in the potential:
group  atoms  Å³/atom  meV/atom
P1        58    14.30       0.0
P1        58    14.86       0.0
P1        58    15.27       0.8
P1        29    14.11       1.1
P1        58    15.26       1.5
P1        58    15.17       1.7
P1        29    14.12       1.8
P1        58    14.14       1.9
P1        29    14.18       1.9
P1        58    15.76       2.4
P1        29    13.93       3.2
P1        29    13.71       3.3

The lowest of them:
P1; a 7.919, b 10.559, c 10.834, α 81.0, β 72.7, γ 74.2
Cs 0.208 0.232 0.288
Cs 0.176 0.766 0.367
Cs 0.802 0.040 0.014
Cs 0.587 0.722 0.723
Al 0.540 0.445 0.065
Al 0.723 0.085 0.554
Al 0.004 0.479 0.554
Al 0.477 0.172 0.772
Al 0.654 0.935 0.372
Al 0.955 0.349 0.023
Al 0.695 0.292 0.301
Al 0.221 0.670 0.053
Al 0.139 0.296 0.781
Al 0.660 0.474 0.459
Al 0.815 0.294 0.674
Al 0.365 0.944 0.996
Hg 0.995 0.769 0.788
Hg 0.207 0.980 0.604
H 0.257 0.940 0.893
H 0.579 0.874 0.965
H 0.643 0.242 0.796
H 0.649 0.379 0.597
H 0.329 0.326 0.807
H 0.166 0.378 0.636
H 0.811 0.542 0.496
H 0.501 0.604 0.460
H 0.535 0.372 0.425
H 0.591 0.199 0.263
H 0.273 0.630 0.909
H 0.312 0.542 0.145
H 0.969 0.227 0.767
H 0.000 0.425 0.863
H 0.572 0.044 0.486
H 0.496 0.961 0.298
H 0.988 0.617 0.611
H 0.820 0.443 0.708
H 0.286 0.146 0.741
H 0.853 0.145 0.620
H 0.603 0.437 0.200
H 0.252 0.002 0.133
H 0.542 0.217 0.609
H 0.797 0.183 0.410
H 0.878 0.950 0.521
H 0.892 0.256 0.177
H 0.426 0.106 0.926
H 0.154 0.479 0.414
H 0.026 0.446 0.082
H 0.765 0.340 0.002
H 0.012 0.727 0.128
H 0.841 0.962 0.277
H 0.814 0.413 0.327
H 0.978 0.322 0.536
H 0.331 0.774 0.071
H 0.592 0.565 0.967
H 0.683 0.794 0.451
H 0.096 0.215 0.953
H 0.624 0.023 0.718
H 0.460 0.329 0.046
Cs has 9 to 13 H at 2.84–3.48 Å; Al has 4 to 6 H at 1.58–1.92 Å; Hg has 2 or 6 H at 2.70–3.22 Å.

The lowest of them:
P2/c; a 6.379, b 4.519, c 8.625, α 90.0, β 95.6, γ 90.0
Cs 2f 0.500 0.664 0.750
Al 4g 0.062 0.246 0.932
H 2e 0.000 0.406 0.750
H 4g 0.078 0.925 0.618
H 4g 0.167 0.413 0.513
H 4g 0.299 0.144 0.901
Cs has 14 H at 2.89–3.40 Å; Al has 6 H at 1.63–1.79 Å.

The lowest states of the two searches for CsAl4H13, in the potential:
group  atoms  Å³/atom  meV/atom
P1        18    12.17       0.0
P1        36    12.18       1.2
P1        18    12.25       2.0
P1        18    12.18       2.9
P1        36    12.37       3.2
P1        36    12.73       3.3
C2        36    10.90       6.8
P-1       18    11.71       8.5
P-1       36    12.18       9.5
P-1       36    12.29      11.1
P1        18    12.97      12.8
Cm        36    12.16      13.2

The lowest of them:
P1; a 4.820, b 4.839, c 10.141, α 97.9, β 99.5, γ 106.8
Cs 0.683 0.931 0.924
Al 0.628 0.566 0.461
Al 0.280 0.000 0.555
Al 0.324 0.512 0.166
Al 0.944 0.437 0.666
H 0.631 0.137 0.653
H 0.864 0.363 0.488
H 0.928 0.860 0.460
H 0.387 0.856 0.167
H 0.702 0.644 0.636
H 0.007 0.337 0.190
H 0.582 0.478 0.289
H 0.229 0.744 0.656
H 0.002 0.523 0.832
H 0.339 0.259 0.457
H 0.397 0.357 0.030
H 0.170 0.222 0.670
H 0.397 0.772 0.446
Cs has 11 H at 2.97–3.37 Å; Al has 4 or 6 H at 1.59–1.76 Å.

The lowest states of the two searches for Cs2Al3H11, in the potential:
group  atoms  Å³/atom  meV/atom
P-1       32    15.52       0.0
P-1       32    14.41       1.3
C2        32    15.65       4.9
P-1       32    14.34       5.4
P1        48    14.44       6.9
P1        48    14.09       7.0
P-1       32    16.21       7.0
P-1       32    16.41       7.5
P-1       32    16.26       7.6
P-1       32    15.99       7.8
P1        32    16.22       7.9
P1        32    16.26       8.5

The lowest of them:
P-1; a 5.582, b 8.117, c 11.614, α 74.9, β 78.0, γ 88.9
Cs 2i 0.816 0.924 0.822
Cs 2i 0.373 0.482 0.727
Al 2i 0.550 0.890 0.430
Al 2i 0.963 0.742 0.483
Al 2i 0.769 0.314 0.970
H 2i 0.501 0.896 0.588
H 2i 0.295 0.723 0.883
H 2i 0.357 0.316 0.515
H 2i 0.611 0.891 0.286
H 2i 0.058 0.641 0.382
H 2i 0.867 0.937 0.427
H 2i 0.793 0.517 0.901
H 2i 0.022 0.223 0.930
H 2i 0.553 0.224 0.930
H 2i 0.250 0.839 0.461
H 2i 0.078 0.317 0.371
Cs has 13 H at 2.96–3.59 Å; Al has 4 to 6 H at 1.60–1.85 Å.

The lowest states of the two searches for HgH2, in the potential:
group  atoms  Å³/atom  meV/atom
P1        36    16.21       0.0
P1        36    15.78       0.3
P1        36    16.11       0.4
P1        36    16.02       0.6
P1        36    16.32       0.7
P1        36    15.34       0.8
P1        48    17.07      10.5
P1        48    16.21      10.5
P1        24    16.52      10.8
P1        48    15.51      10.8
P1        24    15.51      11.0
P1        48    17.61      11.5

The lowest of them:
P1; a 3.448, b 4.828, c 35.109, α 87.9, β 87.9, γ 89.0
Hg 0.167 0.905 0.198
Hg 0.104 0.251 0.799
Hg 0.604 0.750 0.799
Hg 0.431 0.179 0.117
Hg 0.498 0.718 0.959
Hg 0.998 0.218 0.959
Hg 0.932 0.679 0.117
Hg 0.298 0.486 0.880
Hg 0.798 0.986 0.880
Hg 0.668 0.405 0.197
Hg 0.705 0.950 0.037
Hg 0.205 0.449 0.037
H 0.761 0.408 0.370
H 0.803 0.359 0.536
H 0.252 0.814 0.381
H 0.271 0.760 0.560
H 0.066 0.797 0.699
H 0.574 0.240 0.689
H 0.140 0.868 0.551
H 0.103 0.342 0.617
H 0.206 0.744 0.713
H 0.612 0.951 0.296
H 0.118 0.892 0.394
H 0.674 0.284 0.523
H 0.228 0.441 0.285
H 0.292 0.378 0.441
H 0.123 0.355 0.300
H 0.647 0.877 0.466
H 0.746 0.831 0.628
H 0.246 0.248 0.608
H 0.774 0.787 0.478
H 0.718 0.304 0.701
H 0.605 0.744 0.639
H 0.620 0.317 0.361
H 0.731 0.841 0.306
H 0.153 0.292 0.453
Hg has 0 to 8 H at 3.36–4.37 Å; H–H contacts of 0.74–0.75 Å. Such a cell may have separated into a metal and H2, so its energy needn't be one phase's.

The lowest states of the two searches for CsHgH3, in the potential:
group  atoms  Å³/atom  meV/atom
P1        20    21.04       0.0
P1        20    21.02       0.5
P1        40    20.64       1.3
P1        20    20.67       1.5
P1        20    20.90       1.5
P1        20    21.05       1.6
P1        40    20.63       1.7
P1        20    21.15       2.3
P1        40    20.88       3.1
P1        40    21.19       3.4
P1        40    22.50       3.8
P1        40    22.41       4.2

The lowest of them:
P1; a 5.405, b 5.537, c 14.058, α 89.9, β 89.5, γ 89.6
Cs 0.768 0.185 0.654
Cs 0.281 0.670 0.301
Cs 0.265 0.514 0.859
Cs 0.758 0.341 0.087
Hg 0.272 0.675 0.576
Hg 0.272 0.174 0.478
Hg 0.774 0.190 0.380
Hg 0.775 0.688 0.478
H 0.272 0.110 0.152
H 0.533 0.826 0.009
H 0.040 0.031 0.941
H 0.121 0.962 0.976
H 0.618 0.892 0.976
H 0.811 0.863 0.197
H 0.273 0.988 0.128
H 0.250 0.588 0.079
H 0.765 0.876 0.827
H 0.768 0.752 0.805
H 0.885 0.821 0.155
H 0.763 0.277 0.872
Cs has 3 to 16 H at 2.91–3.55 Å; Hg has 1 to 4 H at 3.15–5.17 Å; H–H contacts of 0.75 Å.

The lowest states of the two searches for Cs2HgH4, in the potential:
group  atoms  Å³/atom  meV/atom
Pnma      28    22.29       0.0
Pnma      28    22.28       0.0
P21/c     56    22.49       9.9
P21/c     56    22.48       9.9
Cc        42    22.29      10.7
Cm        42    22.29      10.7
P1        56    22.48      13.3
P1        56    22.41      13.7
Cmc21     42    22.53      16.7
Cc        42    22.54      16.7
Pmc21     28    22.78      19.7
Pc        56    23.38      21.7

The lowest of them:
P-1; a 6.372, b 8.690, c 11.270, α 90.0, β 90.0, γ 90.0
Cs 2i 0.750 0.518 0.314
Cs 2i 0.250 0.982 0.814
Cs 2i 0.750 0.836 0.593
Cs 2i 0.250 0.664 0.093
Hg 2i 0.250 0.243 0.083
Hg 2i 0.750 0.258 0.583
H 2i 0.750 0.193 0.431
H 2i 0.250 0.307 0.931
H 2i 0.750 0.962 0.904
H 2i 0.980 0.180 0.653
H 2i 0.480 0.820 0.347
H 2i 0.020 0.320 0.154
H 2i 0.519 0.680 0.847
H 2i 0.250 0.538 0.404
Cs has 9 or 11 H at 3.03–3.67 Å; Hg has 4 H at 1.78–1.80 Å.
